# Searches of neighbouring compositions: ScTl8FeBr12Cl2

DFT here is VASP in r²SCAN+rVV10. “The potential” is a learned interatomic potential.

ScTl7FeBr11Cl2, as DFT relaxed it:
P1; a 9.380, b 11.266, c 13.754, α 74.7, β 89.0, γ 86.4
Sc 0.460 0.978 0.022
Sc 0.509 0.309 0.487
Tl 0.191 0.156 0.371
Tl 0.409 0.757 0.593
Tl 0.740 0.267 0.886
Tl 0.597 0.900 0.321
Tl 0.796 0.480 0.620
Tl 0.374 0.333 0.069
Tl 0.229 0.585 0.328
Tl 0.198 0.407 0.778
Tl 0.781 0.057 0.635
Tl 0.558 0.635 0.952
Tl 0.303 0.081 0.724
Tl 0.968 0.822 0.833
Tl 0.038 0.949 0.157
Tl 0.731 0.531 0.258
Fe 0.993 0.827 0.474
Fe 0.971 0.480 0.025
Br 0.478 0.754 0.152
Br 0.457 0.358 0.292
Br 0.231 0.330 0.523
Br 0.112 0.627 0.578
Br 0.734 0.385 0.085
Br 0.708 0.028 0.087
Br 0.901 0.716 0.348
Br 0.983 0.190 0.748
Br 0.218 0.919 0.957
Br 0.060 0.272 0.001
Br 0.792 0.305 0.456
Br 0.521 0.559 0.463
Br 0.602 0.922 0.864
Br 0.102 0.946 0.589
Br 0.230 0.858 0.372
Br 0.878 0.690 0.052
Br 0.872 0.549 0.843
Br 0.887 0.028 0.362
Br 0.769 0.787 0.577
Br 0.197 0.583 0.946
Br 0.068 0.418 0.202
Br 0.503 0.529 0.764
Cl 0.419 0.187 0.908
Cl 0.558 0.264 0.667
Cl 0.348 0.059 0.158
Cl 0.492 0.087 0.498
Sc has 6 Br/Cl at 2.44–2.75 Å; Tl has 6 to 8 Br/Cl at 3.04–3.83 Å; Fe has 6 Br at 2.52–2.59 Å.

The relaxation of ScTl7FeBr11Cl2 on the coarser k-mesh, printed by the script:
step    energy/eV  volume/Å³  force/(eV/Å)  pressure/GPa  cycles
   1  -1154.68988   1388.684        0.1197         0.418      24
   2  -1154.68438   1416.634        0.1163         0.009      13
   3  -1154.71624   1398.182        0.1349        -0.012      12
   4  -1154.70467   1400.207        0.1753        -0.042      11
   5  -1154.70078   1408.562        0.1689         0.012      13
   6  -1154.72118   1398.115        0.0793         0.029      12
   7  -1154.72399   1399.326        0.0076         0.049      12

VASP's OSZICAR for ScTl7FeBr11Cl2, on the final 3×2×2 k-mesh:
       N       E                     dE             d eps       ncg     rms          rms(c)
DAV:   1     0.806654041594E+04    0.80665E+04   -0.20449E+05  9720   0.195E+03
DAV:   2     0.688121679538E+03   -0.73784E+04   -0.70739E+04 12390   0.794E+02
DAV:   3    -0.959686715471E+03   -0.16478E+04   -0.15221E+04 17970   0.504E+02
DAV:   4    -0.126714049687E+04   -0.30745E+03   -0.29804E+03 18240   0.200E+02
DAV:   5    -0.129557643370E+04   -0.28436E+02   -0.28000E+02 18240   0.699E+01
DAV:   6    -0.129819450248E+04   -0.26181E+01   -0.25887E+01 18090   0.200E+01    0.328E+01
DAV:   7    -0.115958304470E+04    0.13861E+03   -0.99205E+01 14550   0.870E+01    0.138E+01
DAV:   8    -0.115553696994E+04    0.40461E+01   -0.17066E+01 17970   0.452E+01    0.122E+01
DAV:   9    -0.115509823503E+04    0.43873E+00   -0.35762E+00 16500   0.893E+00    0.107E+01
DAV:  10    -0.115455987563E+04    0.53836E+00   -0.21942E+00 15060   0.116E+01    0.662E+00
DAV:  11    -0.115469221595E+04   -0.13234E+00   -0.12672E+00 16215   0.722E+00    0.343E+00
DAV:  12    -0.115469267453E+04   -0.45858E-03   -0.24694E-01 17220   0.576E+00    0.174E+00
DAV:  13    -0.115471202300E+04   -0.19348E-01   -0.45701E-02 15960   0.773E-01    0.885E-01
DAV:  14    -0.115471452244E+04   -0.24994E-02   -0.11595E-02 17970   0.914E-01    0.547E-01
DAV:  15    -0.115471932278E+04   -0.48003E-02   -0.17109E-02 14760   0.462E-01    0.226E-01
DAV:  16    -0.115471941083E+04   -0.88050E-04   -0.33699E-03 16740   0.409E-01    0.971E-02
DAV:  17    -0.115471953091E+04   -0.12008E-03   -0.40755E-04 14925   0.962E-02    0.801E-02
DAV:  18    -0.115471974825E+04   -0.21734E-03   -0.32792E-04 13785   0.134E-01    0.437E-02
DAV:  19    -0.115471975479E+04   -0.65404E-05   -0.83546E-05 11025   0.960E-02
   1 F= -.11547198E+04 E0= -.11547198E+04  d E =-.180521E-30  mag=    10.0000

ScTl7FeBr12Cl, as DFT relaxed it:
P1; a 6.830, b 9.774, c 11.716, α 67.0, β 86.0, γ 85.5
Sc 0.041 0.759 0.575
Tl 0.917 0.909 0.026
Tl 0.811 0.230 0.470
Tl 0.211 0.165 0.216
Tl 0.283 0.278 0.667
Tl 0.493 0.828 0.775
Tl 0.758 0.356 0.887
Tl 0.608 0.751 0.357
Fe 0.506 0.552 0.148
Br 0.178 0.183 0.942
Br 0.124 0.819 0.334
Br 0.440 0.812 0.071
Br 0.381 0.605 0.640
Br 0.722 0.116 0.759
Br 0.671 0.098 0.168
Br 0.846 0.505 0.162
Br 0.203 0.014 0.543
Br 0.364 0.488 0.003
Br 0.357 0.426 0.345
Br 0.944 0.699 0.810
Br 0.896 0.510 0.581
Cl 0.725 0.907 0.519
Sc has 6 Br/Cl at 2.48–2.70 Å; Tl has 6 to 8 Br/Cl at 3.03–3.78 Å; Fe has 4 Br at 2.32–2.35 Å.

The relaxation of ScTl7FeBr12Cl on the coarser k-mesh, printed by the script:
step   energy/eV  volume/Å³  force/(eV/Å)  pressure/GPa  cycles
   1  -584.08322    711.402        0.0819         0.339      19
   2  -584.08123    725.717        0.0832         0.051      12
   3  -584.10007    717.147        0.0208         0.017      12

VASP's OSZICAR for ScTl7FeBr12Cl, on the final 4×3×2 k-mesh:
       N       E                     dE             d eps       ncg     rms          rms(c)
DAV:   1     0.339208995641E+04    0.33921E+04   -0.10841E+05 10440   0.184E+03
DAV:   2     0.757531817355E+02   -0.33163E+04   -0.31246E+04 12660   0.718E+02
DAV:   3    -0.576770838605E+03   -0.65252E+03   -0.61260E+03 15795   0.370E+02
DAV:   4    -0.652321777165E+03   -0.75551E+02   -0.74531E+02 16350   0.132E+02
DAV:   5    -0.655040189915E+03   -0.27184E+01   -0.27080E+01 16425   0.307E+01
DAV:   6    -0.655152450335E+03   -0.11226E+00   -0.11208E+00 13995   0.472E+00    0.235E+01
DAV:   7    -0.586477190604E+03    0.68675E+02   -0.44154E+01 12810   0.856E+01    0.101E+01
DAV:   8    -0.584533943102E+03    0.19432E+01   -0.80417E+00 16350   0.412E+01    0.966E+00
DAV:   9    -0.584339660718E+03    0.19428E+00   -0.11638E+00 15555   0.109E+01    0.835E+00
DAV:  10    -0.584053441817E+03    0.28622E+00   -0.85381E-01 12570   0.615E+00    0.541E+00
DAV:  11    -0.584090347560E+03   -0.36906E-01   -0.44233E-01 13455   0.598E+00    0.266E+00
DAV:  12    -0.584118799700E+03   -0.28452E-01   -0.11199E-01 16200   0.194E+00    0.113E+00
DAV:  13    -0.584123784344E+03   -0.49846E-02   -0.13598E-02 12870   0.524E-01    0.572E-01
DAV:  14    -0.584125629282E+03   -0.18449E-02   -0.86398E-03 14655   0.984E-01    0.214E-01
DAV:  15    -0.584126104000E+03   -0.47472E-03   -0.30308E-03 14325   0.793E-01    0.104E-01
DAV:  16    -0.584126160943E+03   -0.56944E-04   -0.37180E-04 14160   0.107E-01    0.692E-02
DAV:  17    -0.584126229443E+03   -0.68499E-04   -0.32262E-04 14160   0.202E-01    0.264E-02
DAV:  18    -0.584126232737E+03   -0.32942E-05   -0.67216E-05 12240   0.100E-01    0.142E-02
DAV:  19    -0.584126233203E+03   -0.46617E-06   -0.84735E-06  6915   0.262E-02
   1 F= -.58412623E+03 E0= -.58412623E+03  d E =-.506352E-25  mag=     5.0000

The lowest of them:
P1; a 9.442, b 9.529, c 21.321, α 88.4, β 82.2, γ 60.4
Sc 0.110 0.962 0.976
Sc 0.961 0.574 0.521
Tl 0.584 0.999 0.436
Tl 0.949 0.193 0.392
Tl 0.396 0.547 0.426
Tl 0.650 0.360 0.037
Tl 0.477 0.943 0.084
Tl 0.022 0.554 0.122
Tl 0.325 0.157 0.589
Tl 0.942 0.999 0.582
Tl 0.509 0.598 0.586
Tl 0.564 0.590 0.908
Tl 0.756 0.910 0.912
Tl 0.111 0.392 0.923
Tl 0.538 0.869 0.748
Tl 0.943 0.268 0.749
Tl 0.134 0.665 0.736
Tl 0.362 0.181 0.269
Tl 0.842 0.717 0.316
Tl 0.801 0.160 0.184
Fe 0.533 0.273 0.765
Fe 0.386 0.718 0.247
Br 0.501 0.290 0.883
Br 0.604 0.569 0.168
Br 0.245 0.580 0.284
Br 0.371 0.968 0.912
Br 0.925 0.192 0.902
Br 0.147 0.744 0.890
Br 0.926 0.364 0.597
Br 0.705 0.812 0.594
Br 0.292 0.726 0.044
Br 0.078 0.190 0.054
Br 0.983 0.794 0.449
Br 0.203 0.337 0.445
Br 0.753 0.568 0.451
Br 0.972 0.391 0.257
Br 0.721 0.879 0.192
Br 0.853 0.609 0.817
Br 0.231 0.930 0.683
Br 0.529 0.532 0.759
Br 0.276 0.266 0.770
Br 0.792 0.017 0.761
Br 0.654 0.240 0.499
Br 0.201 0.965 0.208
Br 0.414 0.290 0.134
Br 0.660 0.207 0.325
Br 0.781 0.630 0.008
Br 0.293 0.908 0.502
Cl 0.559 0.260 0.657
Cl 0.159 0.578 0.584
Cl 0.860 0.980 0.035
Cl 0.468 0.781 0.329
Sc has 6 Br/Cl at 2.44–2.68 Å; Tl has 5 to 9 Br/Cl at 2.96–3.84 Å; Fe has 4 or 5 Br/Cl at 2.21–2.48 Å.

The lowest states of the two searches for ScTl7FeBr11Cl2, in the potential:
group  atoms  Å³/atom  meV/atom
P1        44    31.56       0.0
P1        44    31.62       0.1
P1        44    31.58       0.3
P1        44    31.70       0.9
P1        44    30.67       0.9
P1        44    31.59       1.1
P1        22    31.45       2.5
P1        44    31.47       2.6
P1        44    31.59       3.0
P1        22    31.65       3.1
P1        44    31.54       3.2
P1        44    31.66       3.4

The lowest of them:
P1; a 9.327, b 11.248, c 13.743, α 74.8, β 89.1, γ 86.4
Sc 0.460 0.979 0.021
Sc 0.511 0.308 0.488
Tl 0.191 0.154 0.375
Tl 0.410 0.753 0.592
Tl 0.741 0.266 0.886
Tl 0.598 0.903 0.319
Tl 0.795 0.481 0.620
Tl 0.370 0.332 0.072
Tl 0.229 0.584 0.330
Tl 0.197 0.410 0.779
Tl 0.784 0.057 0.635
Tl 0.556 0.637 0.949
Tl 0.301 0.083 0.725
Tl 0.970 0.816 0.836
Tl 0.038 0.949 0.158
Tl 0.733 0.528 0.258
Fe 0.994 0.827 0.472
Fe 0.969 0.480 0.025
Br 0.479 0.756 0.151
Br 0.456 0.356 0.294
Br 0.233 0.329 0.523
Br 0.112 0.625 0.575
Br 0.730 0.386 0.083
Br 0.707 0.031 0.087
Br 0.901 0.719 0.346
Br 0.983 0.197 0.745
Br 0.216 0.921 0.957
Br 0.059 0.273 0.001
Br 0.793 0.303 0.457
Br 0.523 0.556 0.461
Br 0.601 0.924 0.865
Br 0.104 0.943 0.590
Br 0.231 0.858 0.372
Br 0.875 0.689 0.051
Br 0.872 0.548 0.842
Br 0.888 0.028 0.362
Br 0.769 0.788 0.574
Br 0.197 0.583 0.948
Br 0.066 0.417 0.202
Br 0.502 0.531 0.762
Cl 0.419 0.188 0.909
Cl 0.561 0.264 0.667
Cl 0.346 0.058 0.158
Cl 0.493 0.086 0.500
Sc has 6 Br/Cl at 2.43–2.73 Å; Tl has 6 to 8 Br/Cl at 3.01–3.75 Å; Fe has 6 Br at 2.51–2.59 Å.

The lowest states of the two searches for ScTl10Fe2Br16Cl3, in the potential:
group  atoms  Å³/atom  meV/atom
P1        64    31.79       0.0
P1        64    32.01       1.3
P1        64    32.04       2.3
P1        64    32.10       2.3
P1        64    31.95       2.3
P1        64    32.09       2.5
P1        64    33.03      14.9
P1        64    32.88      15.2
P1        64    32.84      15.4
P1        64    32.90      15.5
P1        64    32.77      15.6
P1        64    32.73      15.6

The lowest of them:
P1; a 13.593, b 13.716, c 13.924, α 109.9, β 109.0, γ 108.0
Sc 0.859 0.738 0.102
Sc 0.737 0.880 0.614
Tl 0.914 0.013 0.986
Tl 0.002 0.441 0.507
Tl 0.522 0.019 0.521
Tl 0.509 0.492 0.958
Tl 0.434 0.988 0.994
Tl 0.969 0.924 0.470
Tl 0.479 0.498 0.394
Tl 0.078 0.578 0.077
Tl 0.235 0.251 0.013
Tl 0.221 0.742 0.441
Tl 0.203 0.973 0.206
Tl 0.793 0.550 0.285
Tl 0.010 0.778 0.751
Tl 0.485 0.698 0.249
Tl 0.752 0.232 0.009
Tl 0.218 0.267 0.474
Tl 0.501 0.721 0.742
Tl 0.979 0.248 0.739
Tl 0.756 0.009 0.246
Tl 0.732 0.523 0.760
Fe 0.367 0.125 0.694
Fe 0.107 0.391 0.244
Fe 0.658 0.298 0.431
Fe 0.257 0.608 0.867
Br 0.997 0.287 0.019
Br 0.504 0.770 0.520
Br 0.959 0.972 0.213
Br 0.206 0.259 0.235
Br 0.404 0.987 0.742
Br 0.250 0.029 0.490
Br 0.044 0.533 0.795
Br 0.714 0.967 0.465
Br 0.972 0.001 0.724
Br 0.250 0.735 0.774
Br 0.445 0.770 0.036
Br 0.320 0.820 0.256
Br 0.255 0.492 0.976
Br 0.736 0.067 0.754
Br 0.979 0.751 0.986
Br 0.458 0.217 0.371
Br 0.731 0.736 0.211
Br 0.751 0.503 0.512
Br 0.686 0.227 0.268
Br 0.745 0.266 0.585
Br 0.778 0.509 0.015
Br 0.549 0.270 0.744
Br 0.945 0.243 0.245
Br 0.269 0.209 0.775
Br 0.223 0.505 0.468
Br 0.505 0.415 0.150
Br 0.032 0.738 0.524
Br 0.209 0.006 0.991
Br 0.673 0.985 0.983
Br 0.989 0.206 0.510
Br 0.489 0.474 0.612
Br 0.298 0.486 0.737
Cl 0.005 0.502 0.247
Cl 0.259 0.527 0.242
Cl 0.732 0.722 0.463
Cl 0.751 0.788 0.737
Cl 0.689 0.702 0.936
Cl 0.023 0.762 0.261
Sc has 6 Br/Cl at 2.42–2.70 Å; Tl has 4 to 9 Br/Cl at 2.98–3.85 Å; Fe has 4 to 6 Br/Cl at 2.32–2.59 Å.

The lowest states of the two searches for Sc2Tl10FeBr16Cl3, in the potential:
group  atoms  Å³/atom  meV/atom
P1        64    32.66       0.0
P1        64    32.79       0.0
P1        64    32.70       0.1
P1        64    32.78       0.5
P1        64    32.76       0.6
P1        64    32.78       0.9
P1        32    32.49       6.0
P1        32    32.57       6.7
P1        32    32.48       6.8
P1        64    32.60       6.9
P1        32    32.49       6.9
P1        64    32.56       7.0

The lowest of them:
P1; a 12.947, b 13.868, c 14.426, α 115.3, β 107.8, γ 99.6
Sc 0.907 0.818 0.475
Sc 0.072 0.500 0.890
Sc 0.357 0.520 0.420
Sc 0.707 0.183 0.247
Tl 0.825 0.268 0.948
Tl 0.042 0.410 0.415
Tl 0.491 0.112 0.924
Tl 0.890 0.243 0.561
Tl 0.166 0.088 0.405
Tl 0.599 0.934 0.480
Tl 0.180 0.283 0.075
Tl 0.709 0.532 0.796
Tl 0.499 0.255 0.424
Tl 0.547 0.784 0.780
Tl 0.918 0.565 0.214
Tl 0.159 0.184 0.696
Tl 0.077 0.732 0.768
Tl 0.889 0.006 0.781
Tl 0.434 0.525 0.003
Tl 0.247 0.734 0.239
Tl 0.656 0.505 0.347
Tl 0.395 0.916 0.103
Tl 0.234 0.785 0.571
Tl 0.731 0.867 0.191
Fe 0.985 0.943 0.016
Fe 0.506 0.236 0.704
Br 0.955 0.636 0.474
Br 0.479 0.767 0.212
Br 0.253 0.301 0.341
Br 0.652 0.029 0.771
Br 0.925 0.535 0.987
Br 0.314 0.250 0.926
Br 0.197 0.453 0.775
Br 0.740 0.678 0.264
Br 0.639 0.074 0.341
Br 0.431 0.740 0.485
Br 0.077 0.939 0.680
Br 0.907 0.149 0.318
Br 0.149 0.511 0.292
Br 0.980 0.268 0.809
Br 0.056 0.837 0.385
Br 0.501 0.204 0.182
Br 0.301 0.574 0.593
Br 0.638 0.996 0.056
Br 0.561 0.537 0.547
Br 0.781 0.314 0.175
Br 0.337 0.861 0.831
Br 0.779 0.369 0.445
Br 0.340 0.004 0.333
Br 0.751 0.782 0.547
Br 0.591 0.670 0.933
Br 0.848 0.791 0.833
Br 0.160 0.992 0.001
Br 0.930 0.104 0.056
Br 0.990 0.883 0.145
Br 0.403 0.336 0.642
Br 0.603 0.351 0.904
Br 0.367 0.063 0.641
Cl 0.164 0.706 0.982
Cl 0.867 0.984 0.482
Cl 0.210 0.500 0.050
Cl 0.926 0.494 0.732
Cl 0.402 0.472 0.257
Cl 0.642 0.225 0.642
Sc has 6 Br/Cl at 2.41–2.78 Å; Tl has 3 to 8 Br/Cl at 2.93–3.78 Å; Fe has 4 Br/Cl at 2.21–2.38 Å.

The lowest states of the two searches for ScTl9FeBr12Cl3, in the potential:
group  atoms  Å³/atom  meV/atom
P1        52    32.37       0.0
P1        52    31.84       3.2
P1        52    31.52       3.3
P1        52    31.90       3.8
P1        52    32.01       3.8
P1        52    31.96       4.2
P1        52    31.33       4.3
P1        52    31.75       4.3
P1        52    31.95       4.4
P1        52    31.32       4.9
P1        52    31.97       5.5
P1        52    31.54       5.8

The lowest of them:
P1; a 9.715, b 13.214, c 13.731, α 86.3, β 73.2, γ 88.2
Sc 0.510 0.510 0.015
Sc 0.005 0.538 0.517
Tl 0.801 0.269 0.517
Tl 0.902 0.873 0.587
Tl 0.823 0.368 0.803
Tl 0.630 0.670 0.741
Tl 0.743 0.100 0.911
Tl 0.473 0.971 0.779
Tl 0.356 0.360 0.679
Tl 0.123 0.631 0.858
Tl 0.109 0.901 0.007
Tl 0.336 0.255 0.964
Tl 0.645 0.791 0.053
Tl 0.317 0.370 0.320
Tl 0.206 0.674 0.223
Tl 0.748 0.840 0.305
Tl 0.479 0.064 0.226
Tl 0.882 0.459 0.117
Tl 0.612 0.575 0.433
Tl 0.297 0.783 0.530
Fe 0.153 0.051 0.702
Fe 0.993 0.096 0.278
Br 0.946 0.100 0.658
Br 0.595 0.850 0.568
Br 0.578 0.195 0.750
Br 0.394 0.691 0.972
Br 0.089 0.364 0.584
Br 0.083 0.404 0.893
Br 0.749 0.881 0.821
Br 0.130 0.126 0.858
Br 0.380 0.600 0.653
Br 0.357 0.098 0.574
Br 0.541 0.564 0.189
Br 0.796 0.987 0.104
Br 0.088 0.931 0.239
Br 0.972 0.448 0.355
Br 0.429 0.017 0.022
Br 0.130 0.151 0.379
Br 0.933 0.704 0.426
Br 0.610 0.324 0.054
Br 0.546 0.355 0.443
Br 0.246 0.454 0.108
Br 0.432 0.839 0.286
Br 0.753 0.078 0.380
Br 0.945 0.700 0.110
Br 0.012 0.208 0.137
Cl 0.996 0.639 0.662
Cl 0.151 0.884 0.742
Cl 0.755 0.571 0.930
Cl 0.494 0.455 0.853
Cl 0.751 0.488 0.604
Cl 0.259 0.575 0.427
Sc has 6 Br/Cl at 2.43–2.72 Å; Tl has 3 to 9 Br/Cl at 2.98–3.84 Å; Fe has 4 Br/Cl at 2.23–2.37 Å.

The lowest states of the two searches for ScTl7FeBr12Cl, in the potential:
group  atoms  Å³/atom  meV/atom
P1        22    32.34       0.0
P1        22    32.35       0.6
P1        44    31.91       1.5
P1        44    31.96       1.5
P1        44    31.93       1.5
P1        44    32.54       1.5
P1        22    32.01       1.9
P1        44    31.84       2.1
P1        22    31.97       2.1
P1        44    31.88       2.3
P1        44    31.99       2.4
P1        22    31.89       2.5

The lowest of them:
P1; a 6.785, b 9.769, c 11.721, α 66.8, β 86.2, γ 85.9
Sc 0.041 0.760 0.575
Tl 0.918 0.908 0.023
Tl 0.817 0.231 0.472
Tl 0.216 0.161 0.214
Tl 0.279 0.281 0.667
Tl 0.494 0.826 0.776
Tl 0.757 0.354 0.887
Tl 0.612 0.755 0.357
Fe 0.504 0.552 0.149
Br 0.175 0.183 0.940
Br 0.124 0.816 0.336
Br 0.437 0.812 0.071
Br 0.380 0.606 0.640
Br 0.717 0.118 0.758
Br 0.674 0.096 0.166
Br 0.847 0.506 0.163
Br 0.206 0.014 0.542
Br 0.363 0.486 0.003
Br 0.357 0.423 0.347
Br 0.945 0.701 0.810
Br 0.891 0.513 0.584
Cl 0.727 0.909 0.519
Sc has 6 Br/Cl at 2.47–2.68 Å; Tl has 6 to 8 Br/Cl at 3.01–3.84 Å; Fe has 4 Br at 2.33–2.36 Å.
